# Thermoelectric transport: Rb2Sr2AsN, polymorph S2

The nominal charges in Rb2Sr2AsN are Rb +1, Sr +2, As -3 and N -3.

Seebeck coefficient from the bands alone at 300 K, by net doping, for S2 with a gap of 0.91 eV, in μV/K (VASP, r²SCAN without spin–orbit coupling; BoltzTraP2; ± is the largest change with a tenth of the k-points left out)
| State | Carriers | 10¹⁸ per cm³ | 10¹⁹ | 10²⁰ | 10¹⁹, with the rate following the density of states |
| --- | --- | --- | --- | --- | --- |
| S2 | holes (too heavy for band transport) | +671 | +472 ± 1 | +275 | +442 |
| S2 | electrons | −310 | −134 ± 1 | −30 | −90 |

No power factor or zT
Neither is given for holes and electrons, since their scattering wasn't calculated.
